# Infrared spectrum and reflectivity: NaZn2AsSe, polymorph S233

The nominal charges in NaZn2AsSe are Na +1, Zn +2, As -3 and Se -2.

Settings, polymorph S233 of NaZn2AsSe
Our DFT code, 500 eV, 0 K, no spin or spin–orbit coupling; structure and forces: r²SCAN+rVV10; field response: r²SCAN
error bars cover: for a frequency the k-mesh, cutoff, step and force noise, and for strengths the field's k-mesh; never the functional's error or temperature
not calculated: line widths, overtones, free carriers

Strongest infrared lines, then the highest, polymorph S233 of NaZn2AsSe (8 allowed)
cm⁻¹         symmetry  km/mol per formula unit  share  kinetic energy; motion
153.5 ± 0.4  E1        415                      45%    Se 49%, Zn 36%, Na 15%
282.3 ± 0.7  E1        277                      30%    Zn 52%, As 48%; stretches Zn–As
174.3        A1        172                      18%    Na 80%, As 16%
146.7        A1        27.3                     3%     Se 64%, As 26%
216.8        A1        20.8                     2%     Zn 63%, As 25%; stretches Zn–As
whole strength: 932 ± 93 km/mol per formula unit, unsettled on its k-mesh (field response in HSE06: 947, unsettled on its k-mesh) (the bar is from the program's estimate for the Born charges)
widest bands in which a diagonal entry of the undamped permittivity is negative (a weak mode's narrow break can end one,
  so the unbroken band may be wider): 154–184 cm⁻¹ along x and y; 175–205 cm⁻¹ along z (any weak mode's break ends a band here, so the whole band can be wider)
highest longitudinal mode: 299 cm⁻¹ (33.4 µm)
